# Self-consistent phonons for S6: Ba2AuF7

Its self-consistent runs, the preliminary ones and those for corrections included. Energies and band edges depend on the cutoff and k-points, and different programs and functionals share no zero. A gap that is reported also takes in k-points off these meshes
| Program | Functional | Cutoff (eV) | Cell | Å³/atom | k-points | Energy (eV) | Band edges on its mesh (eV) | Pressure (GPa) | Largest force (eV/Å) |
| --- | --- | --- | --- | --- | --- | --- | --- | --- | --- |
| Our DFT code | r2scan+rvv10 | 500 | Ba4Au2F14 | 16.294 | 14 | −61521.75430 | 4.5655 7.0702 | −0.189 | 0.0657 |
| Our DFT code | r2scan+rvv10 | 500 | Ba4Au2F14 | 16.282 | 14 | −61521.75544 | 4.5679 7.1145 | −0.004 | 0.0008 |
| Our DFT code | r2scan+rvv10 | 500 | Ba4Au2F14 | 16.282 | 39 | −61521.75549 | 4.5643 7.1173 | −0.004 | 0.0008 |
| Our DFT code | r2scan+rvv10 | 500 | Ba4Au2F14 | 16.282 | 12 | −61521.75538 | 4.5503 7.1164 | −0.005 | 0.0008 |
| Our DFT code | r2scan+rvv10 | 500 | Ba8Au4F28 | 17.130 | 6 | −123039.15973 | 4.0507 6.1539 | 1.053 | 3.0244 |
| Our DFT code | r2scan+rvv10 | 500 | Ba8Au4F28 | 17.130 | 6 | −123040.38525 | 4.5620 6.0774 | −0.393 | 3.5009 |
| Our DFT code | r2scan+rvv10 | 500 | Ba8Au4F28 | 17.130 | 6 | −123039.85213 | 3.9974 6.1771 | −0.738 | 4.0210 |
| Our DFT code | r2scan+rvv10 | 500 | Ba8Au4F28 | 17.130 | 6 | −123040.33057 | 4.7103 6.0158 | −0.687 | 4.6231 |
| Our DFT code | r2scan+rvv10 | 500 | Ba8Au4F28 | 17.130 | 6 | −123039.72055 | 4.0505 6.0296 | 0.804 | 4.8824 |
| Our DFT code | r2scan+rvv10 | 500 | Ba8Au4F28 | 17.130 | 6 | −123039.72792 | 4.4092 5.8581 | −0.567 | 4.3662 |
| Our DFT code | r2scan+rvv10 | 500 | Ba8Au4F28 | 17.130 | 6 | −123040.22178 | 3.8370 6.2619 | −0.914 | 2.7309 |
| Our DFT code | r2scan+rvv10 | 500 | Ba8Au4F28 | 17.130 | 6 | −123039.97589 | 4.7312 6.0084 | −1.058 | 1.9240 |
| Our DFT code | r2scan+rvv10 | 500 | Ba8Au4F28 | 17.130 | 6 | −123039.65319 | 4.4075 5.4842 | −1.577 | 2.7373 |
| Our DFT code | r2scan+rvv10 | 500 | Ba8Au4F28 | 17.130 | 6 | −123040.62851 | 4.3867 5.9711 | −0.961 | 2.9210 |
| Our DFT code | r2scan+rvv10 | 500 | Ba8Au4F28 | 17.130 | 6 | −123039.92306 | 4.3979 6.0102 | 0.874 | 4.2918 |
| Our DFT code | r2scan+rvv10 | 500 | Ba8Au4F28 | 17.130 | 6 | −123041.20367 | 3.7930 6.0805 | −0.445 | 2.1570 |
| Our DFT code | r2scan+rvv10 | 500 | Ba8Au4F28 | 17.130 | 6 | −123040.36781 | 4.1337 5.9624 | −0.664 | 3.4635 |
| Our DFT code | r2scan+rvv10 | 500 | Ba8Au4F28 | 17.130 | 6 | −123039.89141 | 4.3244 5.9550 | −0.044 | 3.0917 |
